# A search under pressure: BeXe5Cl12

DFT here is VASP in r²SCAN+rVV10.

P1 at 15 GPa, as DFT relaxed it:
Pm; a 4.575, b 5.352, c 31.371, α 90.0, β 93.0, γ 90.0
Be 2c 0.504 0.251 0.124
Xe 1b 0.189 0.500 0.753
Xe 1b 0.464 0.500 0.928
Xe 1a 0.569 0.000 0.403
Xe 1a 0.408 0.000 0.578
Xe 1a 0.280 0.000 0.228
Xe 1a 0.690 0.000 0.753
Xe 1a 0.969 0.000 0.929
Xe 1b 0.070 0.500 0.404
Xe 1b 0.908 0.500 0.578
Xe 1b 0.788 0.500 0.228
Cl 1b 0.724 0.500 0.686
Cl 1a 0.438 0.000 0.996
Cl 1a 0.504 0.000 0.861
Cl 1b 0.652 0.500 0.820
Cl 1b 0.254 0.500 0.295
Cl 1b 0.377 0.500 0.644
Cl 1a 0.147 0.000 0.470
Cl 1b 0.648 0.500 0.470
Cl 1b 0.268 0.500 0.037
Cl 1a 0.749 0.000 0.295
Cl 1b 0.268 0.500 0.155
Cl 1b 0.736 0.500 0.093
Cl 1a 0.225 0.000 0.686
Cl 1b 0.923 0.500 0.995
Cl 1b 0.000 0.500 0.861
Cl 1a 0.155 0.000 0.820
Cl 1a 0.096 0.000 0.337
Cl 1a 0.877 0.000 0.645
Cl 1a 0.831 0.000 0.512
Cl 1b 0.331 0.500 0.512
Cl 1a 0.786 0.000 0.037
Cl 1b 0.600 0.500 0.337
Cl 1a 0.759 0.000 0.155
Cl 1a 0.251 0.000 0.093
Be has 4 Cl at 1.99–2.00 Å; Xe has 6 or 8 Cl at 2.89–3.43 Å; Cl–Cl contacts of 1.99–2.01 Å.

VASP's OSZICAR for P1 at 15 GPa, and the stress from its OUTCAR, to which the script adds a correction for the finite basis (the Pulay stress):
       N       E                     dE             d eps       ncg     rms          rms(c)
DAV:   1    -0.381057045177E+03   -0.38106E+03   -0.74463E+00  3216   0.885E+00    0.389E+00
DAV:   2    -0.381081767475E+03   -0.24722E-01   -0.38549E-01  3672   0.161E+00    0.228E+00
DAV:   3    -0.381069122668E+03    0.12645E-01   -0.46751E-02  3992   0.912E-01    0.830E-01
DAV:   4    -0.381075661268E+03   -0.65386E-02   -0.63668E-02  3512   0.543E-01    0.368E-01
DAV:   5    -0.381074625677E+03    0.10356E-02   -0.20188E-03  3528   0.133E-01    0.279E-01
DAV:   6    -0.381074118848E+03    0.50683E-03   -0.17293E-03  3488   0.976E-02    0.106E-01
DAV:   7    -0.381074072798E+03    0.46049E-04   -0.60568E-04  3888   0.681E-02    0.588E-02
DAV:   8    -0.381074085257E+03   -0.12459E-04   -0.12778E-04  3352   0.265E-02    0.553E-02
DAV:   9    -0.381074086026E+03   -0.76909E-06   -0.26705E-06  1944   0.533E-03
   1 F= -.38107409E+03 E0= -.38107409E+03  d E =-.217846E-15
  in kB     150.05158   149.68283   149.39291     0.00000     0.00000    -0.04580
  external pressure =      149.71 kB  Pullay stress =        0.00 kB

P2 at 15 GPa, as DFT relaxed it:
Pm; a 4.578, b 5.350, c 31.355, α 90.0, β 90.5, γ 90.0
Be 2c 0.540 0.749 0.123
Xe 1b 0.696 0.500 0.753
Xe 1b 0.496 0.500 0.928
Xe 1a 0.600 0.000 0.403
Xe 1a 0.397 0.000 0.578
Xe 1a 0.808 0.000 0.227
Xe 1a 0.195 0.000 0.753
Xe 1a 0.991 0.000 0.928
Xe 1b 0.099 0.500 0.403
Xe 1b 0.897 0.500 0.578
Xe 1b 0.300 0.500 0.228
Cl 1b 0.132 0.500 0.686
Cl 1a 0.551 0.000 0.995
Cl 1a 0.428 0.000 0.861
Cl 1b 0.262 0.500 0.819
Cl 1b 0.863 0.500 0.294
Cl 1b 0.462 0.500 0.645
Cl 1b 0.334 0.500 0.511
Cl 1b 0.664 0.500 0.470
Cl 1b 0.739 0.500 0.036
Cl 1b 0.534 0.500 0.336
Cl 1b 0.788 0.500 0.154
Cl 1b 0.294 0.500 0.092
Cl 1a 0.631 0.000 0.686
Cl 1b 0.066 0.500 0.995
Cl 1b 0.932 0.500 0.861
Cl 1a 0.758 0.000 0.820
Cl 1a 0.038 0.000 0.336
Cl 1a 0.962 0.000 0.645
Cl 1a 0.834 0.000 0.511
Cl 1a 0.164 0.000 0.470
Cl 1a 0.221 0.000 0.036
Cl 1a 0.368 0.000 0.294
Cl 1a 0.298 0.000 0.155
Cl 1a 0.780 0.000 0.093
Be has 4 Cl at 1.99–2.00 Å; Xe has 6 or 8 Cl at 2.89–3.42 Å; Cl–Cl contacts of 1.99–2.00 Å.

VASP's OSZICAR for P2 at 15 GPa, and the stress from its OUTCAR, to which the script adds a correction for the finite basis (the Pulay stress):
       N       E                     dE             d eps       ncg     rms          rms(c)
DAV:   1    -0.381016621753E+03   -0.38102E+03   -0.74378E+00  3232   0.888E+00    0.389E+00
DAV:   2    -0.381042805422E+03   -0.26184E-01   -0.40228E-01  3600   0.167E+00    0.229E+00
DAV:   3    -0.381029365963E+03    0.13439E-01   -0.46441E-02  3936   0.936E-01    0.855E-01
DAV:   4    -0.381036248509E+03   -0.68825E-02   -0.69110E-02  3520   0.567E-01    0.381E-01
DAV:   5    -0.381035201510E+03    0.10470E-02   -0.22745E-03  3608   0.139E-01    0.294E-01
DAV:   6    -0.381034635069E+03    0.56644E-03   -0.17331E-03  3480   0.988E-02    0.120E-01
DAV:   7    -0.381034564265E+03    0.70804E-04   -0.74636E-04  3872   0.770E-02    0.635E-02
DAV:   8    -0.381034580131E+03   -0.15866E-04   -0.17415E-04  3448   0.313E-02    0.618E-02
DAV:   9    -0.381034580981E+03   -0.85009E-06   -0.33012E-06  1944   0.576E-03
   1 F= -.38103458E+03 E0= -.38103458E+03  d E =-.473465E-16
  in kB     150.09667   149.64590   149.24446     0.00000     0.00000     0.06471
  external pressure =      149.66 kB  Pullay stress =        0.00 kB

P3 at 15 GPa, as DFT relaxed it:
P1; a 3.473, b 3.483, c 31.995, α 91.0, β 91.1, γ 99.3
Be 0.373 0.285 0.539
Xe 0.267 0.683 0.084
Xe 0.523 0.939 0.259
Xe 0.343 0.757 0.434
Xe 0.194 0.612 0.735
Xe 0.450 0.868 0.910
Cl 0.066 0.481 0.193
Cl 0.726 0.142 0.151
Cl 0.770 0.185 0.367
Cl 0.697 0.114 0.018
Cl 0.390 0.791 0.572
Cl 0.867 0.275 0.507
Cl 0.943 0.368 0.627
Cl 0.092 0.507 0.325
Cl 0.653 0.072 0.802
Cl 0.992 0.411 0.844
Cl 0.018 0.436 0.976
Cl 0.624 0.043 0.669
Be has 4 Cl at 2.02–2.03 Å; Xe has 6 or 8 Cl at 2.91–3.41 Å; Cl–Cl contacts of 1.99–2.00 Å.

VASP's OSZICAR for P3 at 15 GPa, and the stress from its OUTCAR, to which the script adds a correction for the finite basis (the Pulay stress):
       N       E                     dE             d eps       ncg     rms          rms(c)
DAV:   1    -0.190261644227E+03   -0.19026E+03   -0.36785E+00  4628   0.864E+00    0.268E+00
DAV:   2    -0.190271761536E+03   -0.10117E-01   -0.17876E-01  5328   0.155E+00    0.158E+00
DAV:   3    -0.190266349496E+03    0.54120E-02   -0.25949E-02  5568   0.895E-01    0.516E-01
DAV:   4    -0.190269325653E+03   -0.29762E-02   -0.26281E-02  5176   0.487E-01    0.250E-01
DAV:   5    -0.190268855529E+03    0.47012E-03   -0.67491E-04  5184   0.109E-01    0.180E-01
DAV:   6    -0.190268594064E+03    0.26146E-03   -0.89518E-04  5120   0.103E-01    0.565E-02
DAV:   7    -0.190268601737E+03   -0.76730E-05   -0.26440E-04  5392   0.566E-02    0.350E-02
DAV:   8    -0.190268604587E+03   -0.28496E-05   -0.26355E-05  4552   0.161E-02
   1 F= -.19026860E+03 E0= -.19026860E+03  d E =-.108013E-25
  in kB     149.47395   149.58967   149.45123     0.16473     0.00855     0.00598
  external pressure =      149.50 kB  Pullay stress =        0.00 kB

S2 at 15 GPa, as DFT relaxed it:
P1; a 4.673, b 11.132, c 15.388, α 98.4, β 92.4, γ 98.0
Be 0.668 0.517 0.509
Be 0.168 0.518 0.513
Xe 0.983 0.857 0.618
Xe 0.882 0.081 0.134
Xe 0.489 0.061 0.744
Xe 0.814 0.180 0.405
Xe 0.995 0.399 0.119
Xe 0.414 0.463 0.741
Xe 0.467 0.580 0.284
Xe 0.344 0.976 0.267
Xe 0.916 0.956 0.882
Xe 0.342 0.851 0.026
Cl 0.371 0.375 0.518
Cl 0.900 0.480 0.408
Cl 0.940 0.556 0.614
Cl 0.462 0.660 0.503
Cl 0.559 0.976 0.533
Cl 0.243 0.053 0.480
Cl 0.441 0.439 0.974
Cl 0.563 0.586 0.066
Cl 0.655 0.195 0.956
Cl 0.811 0.340 0.811
Cl 0.081 0.697 0.198
Cl 0.530 0.753 0.715
Cl 0.768 0.673 0.901
Cl 0.782 0.792 0.153
Cl 0.118 0.251 0.860
Cl 0.330 0.166 0.033
Cl 0.203 0.727 0.794
Cl 0.053 0.566 0.935
Cl 0.058 0.770 0.405
Cl 0.758 0.859 0.358
Cl 0.084 0.180 0.656
Cl 0.773 0.266 0.611
Cl 0.581 0.306 0.229
Cl 0.255 0.278 0.308
Be has 4 Cl at 1.95–1.98 Å; Xe has 4 to 8 Cl at 2.73–3.53 Å; Cl–Cl contacts of 1.99–2.03 Å.

VASP's OSZICAR for S2 at 15 GPa, and the stress from its OUTCAR, to which the script adds a correction for the finite basis (the Pulay stress):
       N       E                     dE             d eps       ncg     rms          rms(c)
DAV:   1    -0.380368315855E+03   -0.38037E+03   -0.74325E+00  4256   0.869E+00    0.391E+00
DAV:   2    -0.380378983248E+03   -0.10667E-01   -0.24420E-01  4944   0.122E+00    0.226E+00
DAV:   3    -0.380374187299E+03    0.47959E-02   -0.53545E-02  4856   0.656E-01    0.693E-01
DAV:   4    -0.380376629874E+03   -0.24426E-02   -0.16624E-02  4744   0.312E-01    0.255E-01
DAV:   5    -0.380376233995E+03    0.39588E-03   -0.71974E-04  5176   0.873E-02    0.165E-01
DAV:   6    -0.380376134748E+03    0.99246E-04   -0.10500E-03  4744   0.798E-02    0.333E-02
DAV:   7    -0.380376152829E+03   -0.18081E-04   -0.14079E-04  4744   0.304E-02    0.257E-02
DAV:   8    -0.380376156163E+03   -0.33344E-05   -0.10297E-05  2872   0.909E-03
   1 F= -.38037616E+03 E0= -.38037616E+03  d E =-.394124E-25
  in kB     150.46360   152.51143   149.66232     0.08736     0.07702     0.30877
  external pressure =      150.88 kB  Pullay stress =        0.00 kB

Xe at 15 GPa, as DFT relaxed it:
P63/mmc; a 3.574, b 3.574, c 5.840, α 90.0, β 90.0, γ 120.0
Xe 2c 0.333 0.667 0.250
Xe has 12 neighbours at 3.57–3.58 Å.

VASP's OSZICAR for Xe at 15 GPa, and the stress from its OUTCAR, to which the script adds a correction for the finite basis (the Pulay stress):
       N       E                     dE             d eps       ncg     rms          rms(c)
DAV:   1    -0.456105304423E+02   -0.45611E+02   -0.50558E-01  4288   0.236E+00    0.666E-01
DAV:   2    -0.456107099128E+02   -0.17947E-03   -0.54329E-03  5920   0.262E-01    0.419E-01
DAV:   3    -0.456109582607E+02   -0.24835E-03   -0.15559E-03  4656   0.128E-01    0.264E-02
DAV:   4    -0.456109599717E+02   -0.17110E-05   -0.54333E-05  5696   0.215E-02    0.179E-02
DAV:   5    -0.456109675752E+02   -0.76035E-05   -0.79789E-06  5184   0.109E-02    0.194E-03
DAV:   6    -0.456109672787E+02    0.29652E-06   -0.82271E-08  4816   0.106E-03
   1 F= -.45610967E+02 E0= -.45610967E+02  d E =-.125937E-12
  in kB     149.74519   149.74519   150.25070     0.00000    -0.00000     0.00000
  external pressure =      149.91 kB  Pullay stress =        0.00 kB

Cl at 15 GPa, as DFT relaxed it:
Cmce; a 5.316, b 3.523, c 7.520, α 90.0, β 90.0, γ 90.0
Cl 8f 0.500 0.148 0.614
Cl–Cl contacts of 2.01 Å.

VASP's OSZICAR for Cl at 15 GPa, and the stress from its OUTCAR, to which the script adds a correction for the finite basis (the Pulay stress):
       N       E                     dE             d eps       ncg     rms          rms(c)
DAV:   1    -0.227599738036E+02   -0.22760E+02   -0.80111E-01  6660   0.628E+00    0.126E+00
DAV:   2    -0.227594466488E+02    0.52715E-03   -0.19686E-02  8088   0.872E-01    0.831E-01
DAV:   3    -0.227596286127E+02   -0.18196E-03   -0.38454E-03  7276   0.386E-01    0.119E-01
DAV:   4    -0.227596412015E+02   -0.12589E-04   -0.74311E-04  7328   0.154E-01    0.398E-02
DAV:   5    -0.227596411952E+02    0.63726E-08   -0.46732E-05  8616   0.374E-02    0.305E-02
DAV:   6    -0.227596429147E+02   -0.17196E-05   -0.58941E-06  7272   0.148E-02    0.596E-03
DAV:   7    -0.227596433255E+02   -0.41077E-06   -0.10645E-06  4164   0.631E-03
   1 F= -.22759643E+02 E0= -.22759643E+02  d E =-.528407E-12
  in kB     149.73451   149.42520   150.50688     0.00000     0.00000     0.00000
  external pressure =      149.89 kB  Pullay stress =        0.00 kB

BeCl2 at 15 GPa, as DFT relaxed it:
P42/nmc (origin choice 1); a 3.145, b 3.145, c 9.119, α 90.0, β 90.0, γ 90.0
Be 2b 0.000 0.000 0.500
Cl 4d 0.000 0.500 0.870
Be has 4 Cl at 1.97 Å.

VASP's OSZICAR for BeCl2 at 15 GPa, and the stress from its OUTCAR, to which the script adds a correction for the finite basis (the Pulay stress):
       N       E                     dE             d eps       ncg     rms          rms(c)
DAV:   1    -0.407741650002E+02   -0.40774E+02   -0.10590E+00  1616   0.675E+00    0.178E+00
DAV:   2    -0.407746684137E+02   -0.50341E-03   -0.23730E-02  1872   0.893E-01    0.105E+00
DAV:   3    -0.407743871698E+02    0.28124E-03   -0.85448E-03  1776   0.478E-01    0.184E-01
DAV:   4    -0.407744409218E+02   -0.53752E-04   -0.86824E-04  1808   0.156E-01    0.853E-02
DAV:   5    -0.407744041232E+02    0.36799E-04   -0.67901E-05  1872   0.439E-02    0.301E-02
DAV:   6    -0.407743930099E+02    0.11113E-04   -0.53228E-05  1792   0.324E-02    0.103E-02
DAV:   7    -0.407743939596E+02   -0.94968E-06   -0.39166E-06  1744   0.103E-02
   1 F= -.40774394E+02 E0= -.40774394E+02  d E =-.140927E-17
  in kB     147.04218   147.04218   147.22460     0.00000     0.00000     0.00000
  external pressure =      147.10 kB  Pullay stress =        0.00 kB
